# Thermal expansion and heat capacity: KSe5Br3N4O3, polymorph S4

The nominal charges in KSe5Br3N4O3 are K +1, Se +4, Br -1, N -3 and O -2.

The phonons here are calculated in the learned interatomic potential that was used for the structure search.

## Polymorph S4

The structure (P1, 32 atoms) was taken from DFT and relaxed again in the learned potential, since phonons need a structure at rest in the forces that are used. Its volume went from 25.240 to 25.346 Å³ per atom, a change of 0.4%, and the furthest that an atom moved within the cell was 0.201 Å. The conventional cell is then a = 7.825, b = 9.607 and c = 10.935 Å, with α = 82.9°, β = 89.6° and γ = 83.9°.

The force constants come from moving each of the 32 atoms of the primitive cell by ±0.02 Å along three axes, in a supercell of 1824 atoms whose shortest repeat is 36.4 Å. On a mesh of 10×8×6 wave vectors, which avoids Γ, the frequencies reach 71.03 THz and average 7.99 THz. As interpolated, the lowest is imaginary, at 0.05i THz, and the 0.03% of the modes that are imaginary or under 0.1 THz are left out of every sum.

The softest interpolated modes were calculated again in supercells that hold their wave vectors, which are given in the conventional cell's reciprocal axes.

| q | Atoms in the supercell | Lowest mode as interpolated (THz) | Calculated directly (THz) |
| --- | --- | --- | --- |
| (0, −1/10, −1/5) | 320 | 0.11i | 0.10 |
| (0, 1/8, 1/4) | 256 | 0.09i | 0.11 |

The harmonic modes give the following.

| T (K) | Heat capacity at a fixed cell (J/(K mol of atoms)) | Vibrational entropy (J/(K mol of atoms)) |
| --- | --- | --- |
| 50 | 11.64 | 10.29 |
| 100 | 16.68 | 20.16 |
| 150 | 19.02 | 27.42 |
| 200 | 20.32 | 33.08 |
| 250 | 21.15 | 37.71 |
| 300 | 21.73 | 41.62 |
| 350 | 22.16 | 45.01 |
| 400 | 22.48 | 47.99 |
| 450 | 22.74 | 50.65 |
| 500 | 22.95 | 53.06 |
| 600 | 23.28 | 57.27 |
| 700 | 23.53 | 60.88 |
| 800 | 23.74 | 64.04 |
| 900 | 23.90 | 66.84 |
| 1000 | 24.04 | 69.37 |

As a test, six supercells were drawn from the harmonic phonons' own distribution of displacements, with zero-point motion. This is the rms force that the harmonic constants miss in them, as a share of the whole, at the first of 100, 300 and 600 K where it passes 40%. The test's supercell is smaller than the phonons', and has harmonic constants of its own. A large share need not shift an element's mean frequency much.

| T (K) | All atoms of S4 | N | O | K | Se | Br |
| --- | --- | --- | --- | --- | --- | --- |
| 100 | 101% | 104% | 24% | 36% | 23% | 33% |

Polymorph S4's thermal expansion couldn't be calculated. To first order, warming to 300 K would strain it by 2.5% in the mean and 6.2% along one direction, and that theory is used only up to 1.7% and 3%. On the 10×8×6 mesh that gives the expansion, which can miss softer modes between its points, its lowest interpolated branch reaches 0.05i THz, and so soft a branch can make the strains from warming far too large. With the force constants interpolated between the supercell's own wave vectors, S4 has imaginary modes down to 0.11i THz, which are left out of any sum that meets them. At q = (0, −1/10, −1/5) in the conventional cell's reciprocal axes, interpolation gives 0.11i THz, and a supercell that holds that wave vector gives 0.10 THz. So that mode is an artefact of the interpolation. In S4 101% of the rms force at 100 K isn't harmonic, so its values at that temperature and above are rough. No separate long-range electric term is added to the phonons, so the splitting of longitudinal from transverse optical modes is missing at Γ and rough near it. Values above room temperature assume that the phase survives.
